# A pull to the peak of the stress for F1-1: RbMg2Tl4HgI10

Its self-consistent runs, the preliminary ones and those for corrections included. Energies and band edges depend on the cutoff and k-points, and different programs and functionals share no zero. A gap that is reported also takes in k-points off these meshes
| Program | Functional | Cutoff (eV) | Cell | Å³/atom | k-points | Energy (eV) | Band edges on its mesh (eV) | Pressure (GPa) | Largest force (eV/Å) |
| --- | --- | --- | --- | --- | --- | --- | --- | --- | --- |
| Our DFT code | r2scan+rvv10 | 500 | Rb2Tl8Mg4Hg2I20 | 38.519 | 6 | −284101.53074 | 4.6531 7.0855 | −0.000 | 0.0015 |
| Our DFT code | r2scan+rvv10 | 500 | Rb2Tl8Mg4Hg2I20 | 38.519 | 15 | −284101.53538 | 4.6489 7.1018 | −0.003 | 0.0018 |
| Our DFT code | r2scan+rvv10 | 500 | Rb2Tl8Mg4Hg2I20 | 38.686 | 8 | −284101.52806 | 4.6269 7.0298 | −0.064 | 0.0009 |
| Our DFT code | r2scan+rvv10 | 500 | Rb2Tl8Mg4Hg2I20 | 39.196 | 8 | −284101.51332 | 4.4573 6.8974 | −0.263 | 0.0020 |
| Our DFT code | r2scan+rvv10 | 500 | Rb2Tl8Mg4Hg2I20 | 38.892 | 8 | −284101.51709 | 4.5631 6.9760 | −0.169 | 0.0020 |
| Our DFT code | r2scan+rvv10 | 500 | Rb2Tl8Mg4Hg2I20 | 38.684 | 8 | −284101.51787 | 4.6305 7.0269 | −0.061 | 0.0010 |
| Our DFT code | r2scan+rvv10 | 500 | Rb2Tl8Mg4Hg2I20 | 38.660 | 8 | −284101.52844 | 4.6341 7.0360 | −0.047 | 0.0015 |
| Our DFT code | r2scan+rvv10 | 500 | Rb2Tl8Mg4Hg2I20 | 39.057 | 8 | −284101.44307 | 4.5135 6.8896 | −0.145 | 0.0009 |
| Our DFT code | r2scan+rvv10 | 500 | Rb2Tl8Mg4Hg2I20 | 39.119 | 8 | −284101.44331 | 4.4934 6.8743 | −0.171 | 0.0010 |
| Our DFT code | r2scan+rvv10 | 500 | Rb2Tl8Mg4Hg2I20 | 39.676 | 8 | −284101.20641 | 4.3932 6.6595 | −0.269 | 0.0012 |
| Our DFT code | r2scan+rvv10 | 500 | Rb2Tl8Mg4Hg2I20 | 39.738 | 8 | −284101.20687 | 4.3760 6.6478 | −0.294 | 0.0012 |
| Our DFT code | r2scan+rvv10 | 500 | Rb2Tl8Mg4Hg2I20 | 40.299 | 8 | −284100.87363 | 4.2576 6.4200 | −0.359 | 0.0007 |
| Our DFT code | r2scan+rvv10 | 500 | Rb2Tl8Mg4Hg2I20 | 40.341 | 8 | −284100.87424 | 4.2478 6.4163 | −0.373 | 0.0014 |
| Our DFT code | r2scan+rvv10 | 500 | Rb2Tl8Mg4Hg2I20 | 40.347 | 8 | −284100.87433 | 4.2458 6.4174 | −0.375 | 0.0005 |
| Our DFT code | r2scan+rvv10 | 500 | Rb2Tl8Mg4Hg2I20 | 40.901 | 8 | −284100.49830 | 4.1029 6.1988 | −0.416 | 0.0015 |
| Our DFT code | r2scan+rvv10 | 500 | Rb2Tl8Mg4Hg2I20 | 40.863 | 8 | −284100.49882 | 4.1150 6.1995 | −0.407 | 0.0005 |
| Our DFT code | r2scan+rvv10 | 500 | Rb2Tl8Mg4Hg2I20 | 41.324 | 8 | −284100.11357 | 3.9810 6.0280 | −0.407 | 0.0014 |
| Our DFT code | r2scan+rvv10 | 500 | Rb2Tl8Mg4Hg2I20 | 41.268 | 8 | −284100.11904 | 4.0033 6.0352 | −0.391 | 0.0017 |
| Our DFT code | r2scan+rvv10 | 500 | Rb2Tl8Mg4Hg2I20 | 41.307 | 8 | −284100.11922 | 3.9948 6.0273 | −0.403 | 0.0012 |
| Our DFT code | r2scan+rvv10 | 500 | Rb2Tl8Mg4Hg2I20 | 41.695 | 8 | −284099.74260 | 3.8922 5.9337 | −0.357 | 0.0018 |
| Our DFT code | r2scan+rvv10 | 500 | Rb2Tl8Mg4Hg2I20 | 41.873 | 8 | −284099.74482 | 3.8494 5.8898 | −0.412 | 0.0010 |
| Our DFT code | r2scan+rvv10 | 500 | Rb2Tl8Mg4Hg2I20 | 42.390 | 8 | −284099.38648 | 3.7805 5.7627 | −0.344 | 0.0005 |
| Our DFT code | r2scan+rvv10 | 500 | Rb2Tl8Mg4Hg2I20 | 42.371 | 8 | −284099.41213 | 3.7827 5.7939 | −0.305 | 0.0016 |
| Our DFT code | r2scan+rvv10 | 500 | Rb2Tl8Mg4Hg2I20 | 42.378 | 8 | −284099.42298 | 3.7705 5.8400 | −0.262 | 0.0017 |
| Our DFT code | r2scan+rvv10 | 500 | Rb2Tl8Mg4Hg2I20 | 42.418 | 8 | −284099.42482 | 3.7585 5.8120 | −0.287 | 0.0009 |
| Our DFT code | r2scan+rvv10 | 500 | Rb2Tl8Mg4Hg2I20 | 41.596 | 8 | −284099.93147 | 3.9186 5.9536 | −0.412 | 0.0010 |
| Our DFT code | r2scan+rvv10 | 500 | Rb2Tl8Mg4Hg2I20 | 42.138 | 8 | −284099.55878 | 3.7904 5.8313 | −0.404 | 0.0018 |
| Our DFT code | r2scan+rvv10 | 500 | Rb2Tl8Mg4Hg2I20 | 42.157 | 8 | −284099.55911 | 3.7850 5.8284 | −0.409 | 0.0007 |
